# A search for the easiest sulfiding for S2: MgCu2Se3O8

Its self-consistent runs, the preliminary ones and those for corrections included. Energies and band edges depend on the cutoff and k-points, and different programs and functionals share no zero
| Program | Functional | Cutoff (eV) | Cell | Å³/atom | k-points | Energy (eV) | Pressure (GPa) | Largest force (eV/Å) |
| --- | --- | --- | --- | --- | --- | --- | --- | --- |
| VASP | r2scan+rvv10 (spin) | 500 | Cu2O2 | 10.677 | 42 | −35.73753 |  | 0.0055 |
| VASP | r2scan+rvv10 (spin) | 600 | Cu2O2 | 10.638 | 57 | −35.72753 | −0.049 | 0.0028 |
| VASP | r2scan+rvv10 | 500 | Cu2O2 | 10.638 | 86 | −35.61277 |  | 0.0047 |
| VASP | r2scan+rvv10 (spin) | 500 | Cu2O2 | 10.638 | 86 | −35.73979 |  | 0.0046 |
| VASP | r2scan+rvv10 (spin) | 500 | Cu2O2 | 10.638 | 86 | −35.78829 |  | 0.0045 |
| VASP | r2scan+rvv10 (spin) | 500 | Cu4O4 | 10.638 | 48 | −71.57899 |  | 0.0021 |
| VASP | r2scan+rvv10 (spin) | 500 | Cu4O4 | 10.638 | 48 | −71.57279 |  | 0.0023 |
| VASP | r2scan+rvv10 (spin) | 500 | Cu4O4 | 10.638 | 50 | −71.60525 |  | 0.1669 |
| VASP | r2scan+rvv10 (spin) | 500 | Cu2O2 | 10.638 | 95 | −35.73916 |  | 0.0037 |
| VASP | r2scan+rvv10 (spin) | 500 | Cu8O8 | 10.638 | 24 | −143.19536 |  | 0.0030 |
| VASP | r2scan+rvv10 (spin) | 500 | Cu4O4 | 10.638 | 44 | −71.63943 |  | 0.0031 |
| VASP | r2scan+rvv10 (spin) | 500 | Cu2O2 | 10.638 | 88 | −35.73871 |  | 0.0046 |
| VASP | r2scan+rvv10 (spin) | 600 | Cu4O4 | 10.655 | 21 | −71.61340 | 0.177 | 0.0060 |
| VASP | r2scan+rvv10 | 600 | Cu2O2 | 10.623 | 57 | −35.60779 | −0.073 | 0.0115 |
| VASP | r2scan+rvv10 (spin) | 600 | Cu4O4 | 10.655 | 58 | −71.61332 | −0.104 | 0.0072 |
| VASP | r2scan+rvv10 | 600 | Cu2O2 | 10.623 | 728 | −35.60753 | −0.034 | 0.0119 |
| VASP | r2scan+rvv10 (spin) | 500 | Cu2Se4 | 19.558 | 16 | −78.63233 |  | 0.0204 |
| VASP | r2scan+rvv10 | 600 | Cu2Se4 | 19.260 | 20 | −78.58261 | −0.057 | 0.0054 |
| VASP | r2scan+rvv10 (spin) | 500 | Cu2Se4 | 19.260 | 45 | −78.63601 |  | 0.0057 |
| VASP | r2scan+rvv10 | 500 | Cu2Se4 | 19.260 | 45 | −78.63601 |  | 0.0052 |
| VASP | r2scan+rvv10 | 600 | Cu2Se4 | 19.260 | 81 | −78.63575 | −0.075 | 0.0221 |
| VASP | r2scan+rvv10 (spin) | 500 | Cu8Se8O24 | 12.931 | 6 | −369.04888 |  | 0.5861 |
| VASP | r2scan+rvv10 (spin) | 600 | Cu8Se8O24 | 12.491 | 6 | −369.20756 | −0.095 | 0.0059 |
| VASP | r2scan+rvv10 (spin) | 600 | Cu8Se8O24 | 12.491 | 22 | −369.20939 | −0.033 | 0.0094 |
| VASP | r2scan+rvv10 | 500 | Cu8Se8O24 | 12.491 | 9 | −367.02840 |  | 0.7482 |
| VASP | r2scan+rvv10 (spin) | 500 | Cu8Se8O24 | 12.491 | 9 | −369.27782 |  | 0.0231 |
| VASP | r2scan+rvv10 (spin) | 500 | Cu8Se8O24 | 12.491 | 9 | −369.39935 |  | 0.1947 |
| VASP | r2scan+rvv10 (spin) | 500 | Cu8Se8O24 | 12.491 | 9 | −369.24737 |  | 0.0429 |
| VASP | r2scan+rvv10 (spin) | 500 | Cu8Se8O24 | 12.491 | 9 | −369.42668 |  | 0.1843 |
| VASP | r2scan+rvv10 (spin) | 500 | Cu8Se8O24 | 12.491 | 9 | −369.44989 |  | 0.1802 |
| VASP | r2scan+rvv10 (spin) | 600 | Cu8Se8O24 | 12.524 | 5 | −369.40194 | 0.022 | 0.0282 |
| VASP | r2scan+rvv10 (spin) | 500 | Mg16Se16O48 | 13.776 | 4 | −714.86198 |  | 0.2123 |
| VASP | r2scan+rvv10 | 600 | Mg16Se16O48 | 13.354 | 3 | −715.04296 | −0.014 | 0.0189 |
| VASP | r2scan+rvv10 | 600 | Mg16Se16O48 | 13.354 | 9 | −715.04381 | −0.020 | 0.0185 |
| VASP | r2scan+rvv10 | 600 | S1H2 | 650.000 | 1 | −14.82476 | −0.001 | 0.0001 |
| VASP | r2scan+rvv10 | 600 | O1H2 | 650.000 | 1 | −15.06425 | −0.002 | 0.0013 |
| VASP | r2scan+rvv10 | 600 | O1H2 | 650.000 | 1 | −15.06427 | −0.002 | 0.0012 |
| VASP | r2scan+rvv10 (spin) | 500 | Mg2S2O8 | 11.054 | 14 | −95.85930 |  | 0.1079 |
| VASP | r2scan+rvv10 | 600 | Mg2S2O8 | 10.771 | 12 | −95.93502 | 0.027 | 0.0071 |
| VASP | r2scan+rvv10 | 600 | Mg2S2O8 | 10.771 | 36 | −95.93508 | −0.020 | 0.0070 |
| VASP | r2scan+rvv10 (spin) | 500 | Cu4Se8 | 19.235 | 4 | −157.09503 |  | 0.1792 |
| VASP | r2scan+rvv10 (spin) | 600 | Cu4Se8 | 18.893 | 6 | −157.12029 | −0.057 | 0.0020 |
| VASP | r2scan+rvv10 | 500 | Cu4Se8 | 18.893 | 12 | −157.21841 |  | 0.0919 |
| VASP | r2scan+rvv10 (spin) | 500 | Cu4Se8 | 18.893 | 12 | −157.21841 |  | 0.0914 |
| VASP | r2scan+rvv10 (spin) | 500 | Cu4Se8 | 18.893 | 12 | −157.22809 |  | 0.0645 |
| VASP | r2scan+rvv10 (spin) | 600 | Cu4Se8 | 18.893 | 22 | −157.21651 | −0.189 | 0.1157 |
| VASP | r2scan+rvv10 (spin) | 600 | Cu4Se8 | 18.893 | 22 | −157.21651 | −0.148 | 0.1160 |
| VASP | r2scan+rvv10 (spin) | 500 | Cu16Se8O32 | 12.917 | 4 | −511.68144 |  | 0.6147 |
| VASP | r2scan+rvv10 (spin) | 600 | Cu16Se8O32 | 12.453 | 4 | −511.91841 | 0.081 | 0.0161 |
| VASP | r2scan+rvv10 (spin) | 600 | Cu16Se8O32 | 12.453 | 6 | −511.91067 | 0.120 | 0.0172 |
| VASP | r2scan+rvv10 | 500 | Cu16Se8O32 | 12.453 | 4 | −507.95950 |  | 0.6025 |
| VASP | r2scan+rvv10 (spin) | 500 | Cu16Se8O32 | 12.453 | 4 | −512.04904 |  | 0.0459 |
| VASP | r2scan+rvv10 (spin) | 500 | Cu16Se8O32 | 12.453 | 4 | −512.32629 |  | 0.2470 |
| VASP | r2scan+rvv10 (spin) | 500 | Cu16Se8O32 | 12.453 | 8 | −512.01585 |  | 0.1697 |
| VASP | r2scan+rvv10 (spin) | 600 | Cu16Se8O32 | 12.433 | 2 | −512.22818 | 0.039 | 0.0077 |
| VASP | r2scan+rvv10 (spin) | 500 | Mg4Se8O20 | 13.386 | 8 | −291.68160 |  | 0.1631 |
| VASP | r2scan+rvv10 | 600 | Mg4Se8O20 | 13.129 | 5 | −291.72971 | −0.026 | 0.0142 |
| VASP | r2scan+rvv10 | 600 | Mg4Se8O20 | 13.129 | 16 | −291.73614 | −0.055 | 0.0164 |
| VASP | r2scan+rvv10 (spin) | 500 | Cu2Mg2O16S4 | 11.562 | 11 | −193.99698 |  | 0.2128 |
| VASP | r2scan+rvv10 (spin) | 600 | Cu2Mg2O16S4 | 11.240 | 7 | −194.12960 | 0.140 | 0.0271 |
| VASP | r2scan+rvv10 | 500 | Cu2Mg2O16S4 | 11.240 | 9 | −193.15143 |  | 0.2058 |
| VASP | r2scan+rvv10 (spin) | 500 | Cu2Mg2O16S4 | 11.240 | 9 | −194.05095 |  | 0.0453 |
| VASP | r2scan+rvv10 (spin) | 500 | Cu2Mg2O16S4 | 11.240 | 9 | −194.06811 |  | 0.0618 |
| VASP | r2scan+rvv10 (spin) | 600 | Cu2Mg2O16S4 | 11.240 | 26 | −194.14639 | 0.060 | 0.0466 |
